# Optical properties: RbCu2BO3, polymorph S6

The nominal charges in RbCu2BO3 are Rb +1, Cu +1, B +3 and O -2.

Optical properties of RbCu2BO3 in polymorph S6
Structure: S6 (P-62m), 21 atoms
Method: independent electrons in r²SCAN+rVV10, shifted by 1.17 eV to HSE06's gap
Left out: excitons, local fields (not in the ±; a field response has them), transitions that need a phonon, spin–orbit coupling in the spectrum, bands over 25 eV up
Not in the ±: the shift gives a least direct gap of 3.32 eV, above HSE06's own 3.23 at its few points (S6 (P-62m))


VASP, static dielectric tensor before the shift
     E(ev)        X           Y           Z          XY          YZ          ZX
    0.000000    3.629045    3.627588    3.296052    0.000000    0.000000   -0.000346

VASP, HSE06's levels at the band edges (eV)
 k-point     3 :       0.5000    0.0000    0.0000
  band No.  band energies     occupation
     77       0.1300      2.00000
     78       1.1285      2.00000
     79       4.3571      0.00000
     80       5.5739      0.00000

Direct transitions in r²SCAN+rVV10, with oscillator strengths f along x, y, z
lowest: 2.155 eV at (-0.5, 0, 0), (Cu d 67%, O p 19% and Cu s 13%) → (Cu p 42%, B p 16%, Rb s 14%, Rb d 14% and O p 11%), f = 0.0000, 0.0000, 0.0000
lowest with f ≥ 0.05: 2.818 eV at (-0.5, 0, 0), (Cu d 72% and O p 27%) → (Cu p 42%, B p 16%, Rb s 14%, Rb d 14% and O p 11%), f = 0.2615, 0.2613, 0.0000

First and highest prominent peaks of the mean ε₂ below 13 eV
5.64 eV: 4.00, Cu d → Cu p 23% and Cu d → Cu d 18%
6.60 eV: 3.07, Cu d → Cu d 17% and Cu d → Cu p 17%
7.88 eV: 2.47, Cu d → O p 14% and Cu d → Cu p 12%

Colour of daylight after 10 µm (CIELAB)
after the shift: L* 100, a* 0, b* 0
with no shift: L* 97, a* -14, b* 77

Values (± is the change between k-meshes, and at least the last digit)
Gap in r²SCAN+rVV10 (eV): 2.06
Gap in HSE06 (eV): 3.23 ± 0.01
Least direct gap after the shift (eV): 3.32 ± 0.01
Mean electronic permittivity after the shift: 3.15 ± 0.02
Most that the missing bands could add to it, by the sum rule: 0.51
Mean permittivity with no shift: 3.52
Mean index at 589 nm: 1.829 ± 0.006
Birefringence at 589 nm without local fields: 0.086 ± 0.010
Abbe number: 20 ± 1
Energy at which absorption first reaches 1 per µm (eV): 4.05 ± 0.01
Absorption 0.5 eV above the least direct gap (1/µm): 0.4 ± 0.1
Exciton's radius in the hydrogen model (Å): 2.0 (under the model's least radius, 8; binding: no value)
Ideal solar efficiency of a 500 nm film (%): 0.1 ± 0.1
Solar limit of a perfect absorber with the same gap (%): 2.7 ± 0.1



Wall time and hardware
Rough PBE steps, only to start the orbitals (for the spectrum), in VASP at 600 eV, 21 atoms of S6 (P-62m), 20 k-points, 105 bands: 112 s on 60 CPU cores (Intel(R) Xeon(R) Processor)
r²SCAN+rVV10, self-consistent (for the spectrum), in VASP at 600 eV, 21 atoms of S6 (P-62m), 20 k-points, 105 bands: 165 s on 60 CPU cores (Intel(R) Xeon(R) Processor)
r²SCAN+rVV10, dielectric function at the held density (for the spectrum), in VASP at 600 eV, 21 atoms of S6 (P-62m), 16 k-points, 190 bands: 84 s on 60 CPU cores (Intel(R) Xeon(R) Processor)
r²SCAN+rVV10, dielectric function at the held density (for the spectrum), in VASP at 600 eV, 21 atoms of S6 (P-62m), 37 k-points, 195 bands: 170 s on 60 CPU cores (Intel(R) Xeon(R) Processor)
r²SCAN+rVV10, dipoles at single k-points at the held density (for the spectrum), in VASP at 600 eV, 21 atoms of S6 (P-62m), 3 k-points, 120 bands: 36 s on 60 CPU cores (Intel(R) Xeon(R) Processor)
Rough PBE steps, only to start the orbitals (for HSE06's gap; the 2 starts that it took to settle the electrons), in VASP at 500 eV, 21 atoms of S6 (P-62m), 9 k-points, 105 bands: 41 s on 60 CPU cores (Intel(R) Xeon(R) Processor)
r²SCAN, self-consistent (for HSE06's gap; the 2 passes that it took to settle the electrons), in VASP at 500 eV, 21 atoms of S6 (P-62m), 9 k-points, 105 bands: 130 s on 60 CPU cores (Intel(R) Xeon(R) Processor)
r²SCAN, continued with the band edges' points (for HSE06's gap), in VASP at 500 eV, 21 atoms of S6 (P-62m), 9 k-points, 99 bands: 36 s on 60 CPU cores (Intel(R) Xeon(R) Processor)
HSE06, self-consistent from converged r²SCAN orbitals (for HSE06's gap), in VASP at 500 eV, 21 atoms of S6 (P-62m), 9 k-points, 90 bands: 354 s on 60 CPU cores (Intel(R) Xeon(R) Processor)
Rough PBE steps, only to start the orbitals (for the error bar of HSE06's gap), in VASP at 500 eV, 21 atoms of S6 (P-62m), 6 k-points, 100 bands: 21 s on 60 CPU cores (Intel(R) Xeon(R) Processor)
r²SCAN, self-consistent (for the error bar of HSE06's gap), in VASP at 500 eV, 21 atoms of S6 (P-62m), 6 k-points, 100 bands: 49 s on 60 CPU cores (Intel(R) Xeon(R) Processor)
r²SCAN, continued with the band edges' points (for the error bar of HSE06's gap), in VASP at 500 eV, 21 atoms of S6 (P-62m), 7 k-points, 105 bands: 51 s on 60 CPU cores (Intel(R) Xeon(R) Processor)
HSE06, self-consistent from converged r²SCAN orbitals (for the error bar of HSE06's gap), in VASP at 500 eV, 21 atoms of S6 (P-62m), 7 k-points, 90 bands: 310 s on 60 CPU cores (Intel(R) Xeon(R) Processor)

Further known sources of error: the limited number of empty bands.
